# A comparison of methods: KTlV6Ag2Au2O18 (part 1 of 2)

The nominal charges in KTlV6Ag2Au2O18 are K +1, Tl +1, V +5, Ag +1, Au +1 and O -2.

VASP's OUTCAR for polymorph F1, relaxed in r2SCAN+D3(BJ)
  FREE ENERGIE OF THE ION-ELECTRON SYSTEM (eV)
  ---------------------------------------------------
  free  energy   TOTEN  =      -934.08864943 eV
  energy  without entropy=     -934.08864943  energy(sigma->0) =     -934.08864943
 Edisp (eV)   -6.17278
  in kB      -7.20424    -7.37608    -7.41068    -0.05125     0.03441     0.07820
  external pressure =       -7.33 kB  Pullay stress =        0.00 kB
 VOLUME and BASIS-vectors are now :
 -----------------------------------------------------------------------------
  energy-cutoff  :      600.00
  volume of cell :      811.72
      direct lattice vectors                 reciprocal lattice vectors
     8.619725293 -0.011407636 -0.003534284     0.116032685  0.004445918  0.033714216
    -0.382929520  9.860016699  0.017663531     0.000151010  0.101351832  0.041162345
    -2.625098531 -3.872788552  9.545389746     0.000042683 -0.000185903  0.104698929
  length of vectors
     8.619733567  9.867465547 10.630338606     0.120913186  0.109391751  0.104699103

VASP's OUTCAR for polymorph F1, relaxed in r2SCAN+D4
  FREE ENERGIE OF THE ION-ELECTRON SYSTEM (eV)
  ---------------------------------------------------
  free  energy   TOTEN  =      -932.97053237 eV
  energy  without entropy=     -932.97053237  energy(sigma->0) =     -932.97053237
  Edisp (eV):   -5.02756
  in kB      -7.07888    -7.20686    -7.08153     0.00173    -0.01645     0.00922
  external pressure =       -7.12 kB  Pullay stress =        0.00 kB
 VOLUME and BASIS-vectors are now :
 -----------------------------------------------------------------------------
  energy-cutoff  :      600.00
  volume of cell :      817.31
      direct lattice vectors                 reciprocal lattice vectors
     8.646622952 -0.029189000 -0.009627184     0.115705258  0.004611513  0.033772619
    -0.404441347  9.893468525  0.034706707     0.000386399  0.100948848  0.040972628
    -2.632027378 -3.863986654  9.544957921     0.000115297 -0.000362412  0.104652437
  length of vectors
     8.646677579  9.901792607 10.628460974     0.120621568  0.108947581  0.104653128

VASP's OUTCAR for polymorph F3-1, relaxed in r2SCAN+D3(BJ)
  FREE ENERGIE OF THE ION-ELECTRON SYSTEM (eV)
  ---------------------------------------------------
  free  energy   TOTEN  =      -934.06128726 eV
  energy  without entropy=     -934.06128726  energy(sigma->0) =     -934.06128726
 Edisp (eV)   -6.18274
  in kB      -7.87781    -7.89886    -7.89635    -0.04150    -0.10289    -0.00559
  external pressure =       -7.89 kB  Pullay stress =        0.00 kB
 VOLUME and BASIS-vectors are now :
 -----------------------------------------------------------------------------
  energy-cutoff  :      600.00
  volume of cell :      810.37
      direct lattice vectors                 reciprocal lattice vectors
     8.449563917 -0.011264953  0.007043341     0.118338530  0.007813078  0.025419785
    -0.653725886  9.893624755  0.002411600     0.000099992  0.101071633  0.041696466
    -1.818020194 -3.996553359  9.691947567    -0.000086024 -0.000030827  0.103149589
  length of vectors
     8.449574362  9.915199148 10.640088526     0.121289807  0.109334717  0.103149629

VASP's OUTCAR for polymorph F3-1, relaxed in r2SCAN+D4
  FREE ENERGIE OF THE ION-ELECTRON SYSTEM (eV)
  ---------------------------------------------------
  free  energy   TOTEN  =      -932.95015630 eV
  energy  without entropy=     -932.95015630  energy(sigma->0) =     -932.95015630
  Edisp (eV):   -5.04610
  in kB      -6.55335    -6.66465    -6.56247     0.02615    -0.00083     0.00092
  external pressure =       -6.59 kB  Pullay stress =        0.00 kB
 VOLUME and BASIS-vectors are now :
 -----------------------------------------------------------------------------
  energy-cutoff  :      600.00
  volume of cell :      814.61
      direct lattice vectors                 reciprocal lattice vectors
     8.470937983 -0.026446162  0.008406178     0.118050370  0.007971692  0.025392799
    -0.673093368  9.922139809  0.014282920     0.000273261  0.100743399  0.041576623
    -1.813907675 -3.992560870  9.686208210    -0.000102853 -0.000155471  0.103156229
  length of vectors
     8.470983436  9.944954353 10.632658785     0.121013355  0.108985883  0.103156397

VASP's OUTCAR for polymorph F2, relaxed in r2SCAN+D3(BJ)
  FREE ENERGIE OF THE ION-ELECTRON SYSTEM (eV)
  ---------------------------------------------------
  free  energy   TOTEN  =      -933.98784040 eV
  energy  without entropy=     -933.98784040  energy(sigma->0) =     -933.98784040
 Edisp (eV)   -6.16617
  in kB      -7.79922    -7.90126    -7.88601    -0.01085     0.00012    -0.07589
  external pressure =       -7.86 kB  Pullay stress =        0.00 kB
 VOLUME and BASIS-vectors are now :
 -----------------------------------------------------------------------------
  energy-cutoff  :      600.00
  volume of cell :      812.25
      direct lattice vectors                 reciprocal lattice vectors
     8.621527475 -0.005722442 -0.004222831     0.116007703  0.003980995  0.033345866
    -0.341357315  9.842633151  0.012493436     0.000087514  0.101549746  0.041060011
    -2.617711472 -3.866584854  9.568428805     0.000051083 -0.000130836  0.104471471
  length of vectors
     8.621530408  9.848558689 10.646958325     0.120770784  0.109536674  0.104471566

VASP's OUTCAR for polymorph F2, relaxed in r2SCAN+D4
  FREE ENERGIE OF THE ION-ELECTRON SYSTEM (eV)
  ---------------------------------------------------
  free  energy   TOTEN  =      -932.84402474 eV
  energy  without entropy=     -932.84402474  energy(sigma->0) =     -932.84402474
  Edisp (eV):   -4.99221
  in kB      -8.54519    -8.76140    -8.67389    -0.09261     0.00028    -0.10029
  external pressure =       -8.66 kB  Pullay stress =        0.00 kB
 VOLUME and BASIS-vectors are now :
 -----------------------------------------------------------------------------
  energy-cutoff  :      600.00
  volume of cell :      818.00
      direct lattice vectors                 reciprocal lattice vectors
     8.657749122 -0.019610976 -0.006719288     0.115538727  0.004127692  0.033390566
    -0.358630456  9.875810318  0.020107631     0.000261016  0.101183512  0.041001307
    -2.625223624 -3.867914984  9.561998838     0.000080641 -0.000209875  0.104517888
  length of vectors
     8.657773940  9.882340288 10.643513855     0.120337713  0.109175447  0.104518130

VASP's OUTCAR for polymorph F3, relaxed in r2SCAN+D3(BJ)
  FREE ENERGIE OF THE ION-ELECTRON SYSTEM (eV)
  ---------------------------------------------------
  free  energy   TOTEN  =      -933.93196573 eV
  energy  without entropy=     -933.93196573  energy(sigma->0) =     -933.93196573
 Edisp (eV)   -6.24228
  in kB      -8.64350    -8.63422    -8.55338    -0.16993    -0.01990     0.10204
  external pressure =       -8.61 kB  Pullay stress =        0.00 kB
 VOLUME and BASIS-vectors are now :
 -----------------------------------------------------------------------------
  energy-cutoff  :      600.00
  volume of cell :      801.55
      direct lattice vectors                 reciprocal lattice vectors
     8.399355249 -0.011554434  0.006211060     0.119042167  0.005121789  0.029258827
    -0.434027234 10.090850596 -0.000535227     0.000102459  0.099106510  0.045810724
    -2.136207392 -4.368756866  9.456107353    -0.000078185  0.000002245  0.105735135
  length of vectors
     8.399365493 10.100180478 10.633314857     0.122692091  0.109182111  0.105735164

VASP's OUTCAR for polymorph F3, relaxed in r2SCAN+D4
  FREE ENERGIE OF THE ION-ELECTRON SYSTEM (eV)
  ---------------------------------------------------
  free  energy   TOTEN  =      -932.77600458 eV
  energy  without entropy=     -932.77600458  energy(sigma->0) =     -932.77600458
  Edisp (eV):   -5.06689
  in kB      -5.22799    -5.27504    -5.55431    -0.00738     0.20951     0.12664
  external pressure =       -5.35 kB  Pullay stress =        0.00 kB
 VOLUME and BASIS-vectors are now :
 -----------------------------------------------------------------------------
  energy-cutoff  :      600.00
  volume of cell :      804.92
      direct lattice vectors                 reciprocal lattice vectors
     8.416336653 -0.025551676  0.012769797     0.118788355  0.005289703  0.029160285
    -0.451672497 10.112786370  0.005479853     0.000230760  0.098870234  0.045744224
    -2.125877583 -4.368412343  9.452483459    -0.000160610 -0.000064464  0.105726391
  length of vectors
     8.416385127 10.122869467 10.627879631     0.122429476  0.108939940  0.105726532

VASP's OUTCAR for polymorph F3, relaxed in r2SCAN+rVV10
  FREE ENERGIE OF THE ION-ELECTRON SYSTEM (eV)
  ---------------------------------------------------
  free  energy   TOTEN  =      -911.16926217 eV
  energy  without entropy=     -911.16926217  energy(sigma->0) =     -911.16926217
  in kB      -7.64538    -7.52911    -7.71776    -0.00982    -0.02909    -0.04410
  external pressure =       -7.63 kB  Pullay stress =        0.00 kB
 VOLUME and BASIS-vectors are now :
 -----------------------------------------------------------------------------
  energy-cutoff  :      600.00
  volume of cell :      797.90
      direct lattice vectors                 reciprocal lattice vectors
     8.384702713  0.020648894  0.022658085     0.119171827  0.005190042  0.029679910
    -0.444277155 10.060079844  0.024699786    -0.000368949  0.099273407  0.046060615
    -2.160204662 -4.388501488  9.441135083    -0.000285039 -0.000272174  0.105727734
  length of vectors
     8.384758754 10.069915528 10.632989286     0.122921755  0.109439141  0.105728469

VASP's OUTCAR for polymorph S44, relaxed in r2SCAN+D3(BJ)
  FREE ENERGIE OF THE ION-ELECTRON SYSTEM (eV)
  ---------------------------------------------------
  free  energy   TOTEN  =      -933.80625247 eV
  energy  without entropy=     -933.80625247  energy(sigma->0) =     -933.80625247
 Edisp (eV)   -6.15269
  in kB      -7.36186    -7.41666    -7.55248    -0.06112     0.01227     0.03221
  external pressure =       -7.44 kB  Pullay stress =        0.00 kB
 VOLUME and BASIS-vectors are now :
 -----------------------------------------------------------------------------
  energy-cutoff  :      600.00
  volume of cell :      814.16
      direct lattice vectors                 reciprocal lattice vectors
     8.477259689 -0.013325938  0.008751684     0.117948787  0.007928101  0.025498459
    -0.671429623  9.982064461  0.002176468     0.000111850  0.100177565  0.044194497
    -1.794405418 -4.241641272  9.619251952    -0.000107336 -0.000029879  0.103924989
  length of vectors
     8.477274681 10.004620601 10.664962241     0.120933628  0.109492970  0.103925049

VASP's OUTCAR for polymorph S44, relaxed in r2SCAN+D4
  FREE ENERGIE OF THE ION-ELECTRON SYSTEM (eV)
  ---------------------------------------------------
  free  energy   TOTEN  =      -932.66484590 eV
  energy  without entropy=     -932.66484590  energy(sigma->0) =     -932.66484590
  Edisp (eV):   -4.99095
  in kB      -6.89338    -6.98601    -6.82372     0.01422     0.06351     0.00655
  external pressure =       -6.90 kB  Pullay stress =        0.00 kB
 VOLUME and BASIS-vectors are now :
 -----------------------------------------------------------------------------
  energy-cutoff  :      600.00
  volume of cell :      817.95
      direct lattice vectors                 reciprocal lattice vectors
     8.496543340 -0.023456697  0.012081916     0.117680944  0.008050293  0.025458605
    -0.684841557 10.008662818  0.000790630     0.000212992  0.099924528  0.044215012
    -1.789661785 -4.251553447  9.616997483    -0.000147861 -0.000018329  0.103946939
  length of vectors
     8.496584309 10.032065589 10.666078783     0.120672087  0.109269959  0.103947046

VASP's OUTCAR for polymorph S44, relaxed in r2SCAN+rVV10
  FREE ENERGIE OF THE ION-ELECTRON SYSTEM (eV)
  ---------------------------------------------------
  free  energy   TOTEN  =      -911.01342246 eV
  energy  without entropy=     -911.01342246  energy(sigma->0) =     -911.01342246
  in kB      -7.11723    -7.07761    -7.13419     0.12150     0.10060    -0.00781
  external pressure =       -7.11 kB  Pullay stress =        0.00 kB
 VOLUME and BASIS-vectors are now :
 -----------------------------------------------------------------------------
  energy-cutoff  :      600.00
  volume of cell :      810.11
      direct lattice vectors                 reciprocal lattice vectors
     8.456877440  0.027014522  0.017009546     0.118169037  0.008107754  0.025862333
    -0.685993897  9.948624413  0.015553003    -0.000410026  0.100418765  0.044373826
    -1.812454665 -4.256499278  9.615786640    -0.000208368 -0.000176764  0.103878131
  length of vectors
     8.456937693  9.972259384 10.670807407     0.121237442  0.109786761  0.103878491

VASP's OUTCAR for polymorph S185, relaxed in r2SCAN+D3(BJ)
  FREE ENERGIE OF THE ION-ELECTRON SYSTEM (eV)
  ---------------------------------------------------
  free  energy   TOTEN  =      -933.70192124 eV
  energy  without entropy=     -933.70192124  energy(sigma->0) =     -933.70192124
 Edisp (eV)   -6.29866
  in kB      -8.35567    -8.56945    -8.51579    -0.05887    -0.04741    -0.04749
  external pressure =       -8.48 kB  Pullay stress =        0.00 kB
 VOLUME and BASIS-vectors are now :
 -----------------------------------------------------------------------------
  energy-cutoff  :      600.00
  volume of cell :      793.49
      direct lattice vectors                 reciprocal lattice vectors
     8.471115949 -0.011001238 -0.005054260     0.118075884  0.005928309  0.033494141
    -0.507258448 10.078129141  0.004440375     0.000157009  0.099211869  0.047205890
    -2.414706664 -4.418616447  9.294567387     0.000064133 -0.000044174  0.107585392
  length of vectors
     8.471124601 10.090887861 10.570901688     0.122877650  0.109869995  0.107585420

VASP's OUTCAR for polymorph S185, relaxed in r2SCAN+D4
  FREE ENERGIE OF THE ION-ELECTRON SYSTEM (eV)
  ---------------------------------------------------
  free  energy   TOTEN  =      -932.50510896 eV
  energy  without entropy=     -932.50510896  energy(sigma->0) =     -932.50510896
  Edisp (eV):   -5.07688
  in kB      -6.79449    -7.00648    -6.76301     0.07193     0.06487     0.03396
  external pressure =       -6.85 kB  Pullay stress =        0.00 kB
 VOLUME and BASIS-vectors are now :
 -----------------------------------------------------------------------------
  energy-cutoff  :      600.00
  volume of cell :      797.57
      direct lattice vectors                 reciprocal lattice vectors
     8.497945872 -0.030476664 -0.010584358     0.117739340  0.006152021  0.033544330
    -0.532002743 10.093457880  0.016172370     0.000413745  0.099020469  0.047066444
    -2.418262557 -4.408746209  9.296573742     0.000133329 -0.000165252  0.107522825
  length of vectors
     8.498007113 10.107481409 10.569357609     0.122579042  0.109637925  0.107523034

VASP's OUTCAR for polymorph S103, relaxed in r2SCAN+D3(BJ)
  FREE ENERGIE OF THE ION-ELECTRON SYSTEM (eV)
  ---------------------------------------------------
  free  energy   TOTEN  =      -933.57463709 eV
  energy  without entropy=     -933.57463709  energy(sigma->0) =     -933.57463709
 Edisp (eV)   -6.02870
  in kB      -7.59329    -7.67767    -7.74721     0.13678     0.08099     0.12787
  external pressure =       -7.67 kB  Pullay stress =        0.00 kB
 VOLUME and BASIS-vectors are now :
 -----------------------------------------------------------------------------
  energy-cutoff  :      600.00
  volume of cell :      831.03
      direct lattice vectors                 reciprocal lattice vectors
     8.867071582 -0.000000000 -0.000000000     0.112776805  0.012272994  0.031290478
    -1.060653972  9.746371872 -0.000000000     0.000000000  0.102602282  0.043466576
    -2.224673421 -4.073723840  9.615971724     0.000000000  0.000000000  0.103993650
  length of vectors
     8.867071582  9.803915112 10.677607876     0.117678919  0.111429671  0.103993650

VASP's OUTCAR for polymorph S103, relaxed in r2SCAN+D4
  FREE ENERGIE OF THE ION-ELECTRON SYSTEM (eV)
  ---------------------------------------------------
  free  energy   TOTEN  =      -932.47121502 eV
  energy  without entropy=     -932.47121502  energy(sigma->0) =     -932.47121502
  Edisp (eV):   -4.90195
  in kB      -7.65748    -7.53362    -7.67573    -0.06578     0.06375    -0.01816
  external pressure =       -7.62 kB  Pullay stress =        0.00 kB
 VOLUME and BASIS-vectors are now :
 -----------------------------------------------------------------------------
  energy-cutoff  :      600.00
  volume of cell :      836.28
      direct lattice vectors                 reciprocal lattice vectors
     8.897667309 -0.037625164  0.001032310     0.112437171  0.012246125  0.031217542
    -1.066879608  9.768019794  0.010780184     0.000427855  0.102373606  0.043510868
    -2.227015128 -4.080094816  9.621661842    -0.000012543 -0.000116014  0.103880051
  length of vectors
     8.897746920  9.826116171 10.685651440     0.117331240  0.111237287  0.103880116

VASP's OUTCAR for polymorph S103, relaxed in r2SCAN+rVV10
  FREE ENERGIE OF THE ION-ELECTRON SYSTEM (eV)
  ---------------------------------------------------
  free  energy   TOTEN  =      -910.76627876 eV
  energy  without entropy=     -910.76627876  energy(sigma->0) =     -910.76627876
  in kB      -7.91788    -8.07623    -7.94017    -0.03472    -0.03190     0.00148
  external pressure =       -7.98 kB  Pullay stress =        0.00 kB
 VOLUME and BASIS-vectors are now :
 -----------------------------------------------------------------------------
  energy-cutoff  :      600.00
  volume of cell :      827.21
      direct lattice vectors                 reciprocal lattice vectors
     8.838899976  0.017860367  0.027343984     0.113014104  0.011980119  0.031658644
    -1.038434711  9.728928117  0.025397582    -0.000343409  0.102634812  0.043968210
    -2.252103140 -4.119414287  9.598341910    -0.000321049 -0.000305705  0.103978130
  length of vectors
     8.838960317  9.784223729 10.685022697     0.117974491  0.111656733  0.103979075

VASP's OUTCAR for polymorph S112, relaxed in r2SCAN+D3(BJ)
  FREE ENERGIE OF THE ION-ELECTRON SYSTEM (eV)
  ---------------------------------------------------
  free  energy   TOTEN  =      -933.72650457 eV
  energy  without entropy=     -933.72650457  energy(sigma->0) =     -933.72650457
 Edisp (eV)   -6.24982
  in kB      -7.20981    -7.09157    -7.15931     0.03095    -0.00124     0.03217
  external pressure =       -7.15 kB  Pullay stress =        0.00 kB
 VOLUME and BASIS-vectors are now :
 -----------------------------------------------------------------------------
  energy-cutoff  :      600.00
  volume of cell :      800.65
      direct lattice vectors                 reciprocal lattice vectors
     8.701057577  0.002428724  0.003307980     0.114934028 -0.032280970  0.009311777
     2.811433889 10.012368750  0.008542948    -0.000007421  0.099924492 -0.053844992
     0.646681309  4.954873413  9.195068877    -0.000041341 -0.000081225  0.108800620
  length of vectors
     8.701058544 10.399603910 10.465097176     0.119743898  0.113508534  0.108800658

VASP's OUTCAR for polymorph S112, relaxed in r2SCAN+D4
  FREE ENERGIE OF THE ION-ELECTRON SYSTEM (eV)
  ---------------------------------------------------
  free  energy   TOTEN  =      -932.53756020 eV
  energy  without entropy=     -932.53756020  energy(sigma->0) =     -932.53756020
  Edisp (eV):   -5.03408
  in kB      -7.13512    -7.08862    -7.08154    -0.05593    -0.06818    -0.01125
  external pressure =       -7.10 kB  Pullay stress =        0.00 kB
 VOLUME and BASIS-vectors are now :
 -----------------------------------------------------------------------------
  energy-cutoff  :      600.00
  volume of cell :      804.37
      direct lattice vectors                 reciprocal lattice vectors
     8.718438380  0.008897556  0.014416396     0.114717222 -0.032312161  0.009188584
     2.824481463 10.033776994  0.021368500    -0.000012708  0.099781729 -0.053898212
     0.663379106  4.973392666  9.207082614    -0.000179594 -0.000180987  0.108722741
  length of vectors
     8.718454839 10.423762896 10.485469790     0.119534710  0.113408161  0.108723040

VASP's OUTCAR for polymorph S112, relaxed in r2SCAN+rVV10
  FREE ENERGIE OF THE ION-ELECTRON SYSTEM (eV)
  ---------------------------------------------------
  free  energy   TOTEN  =      -910.95464410 eV
  energy  without entropy=     -910.95464410  energy(sigma->0) =     -910.95464410
  in kB      -7.58441    -7.48667    -7.64244    -0.05093     0.06288     0.02384
  external pressure =       -7.57 kB  Pullay stress =        0.00 kB
 VOLUME and BASIS-vectors are now :
 -----------------------------------------------------------------------------
  energy-cutoff  :      600.00
  volume of cell :      799.33
      direct lattice vectors                 reciprocal lattice vectors
     8.696849335 -0.060632636 -0.009061253     0.114763214 -0.033074216  0.009243297
     2.876982384  9.979135356 -0.012946103     0.000640738  0.099954476 -0.053866927
     0.685581284  4.946130925  9.186104193     0.000114106  0.000108243  0.108793278
  length of vectors
     8.697065411 10.385583165 10.455560390     0.119791225  0.113547142  0.108793392

VASP's OUTCAR for polymorph S123, relaxed in r2SCAN+D3(BJ)
  FREE ENERGIE OF THE ION-ELECTRON SYSTEM (eV)
  ---------------------------------------------------
  free  energy   TOTEN  =      -933.76284444 eV
  energy  without entropy=     -933.76284444  energy(sigma->0) =     -933.76284444
 Edisp (eV)   -6.24662
  in kB      -7.45184    -7.40413    -7.49506    -0.02488     0.10306    -0.11249
  external pressure =       -7.45 kB  Pullay stress =        0.00 kB
 VOLUME and BASIS-vectors are now :
 -----------------------------------------------------------------------------
  energy-cutoff  :      600.00
  volume of cell :      800.70
      direct lattice vectors                 reciprocal lattice vectors
     8.706738997  0.006827422 -0.001016648     0.114855317 -0.007047452 -0.032311181
     0.636407677 10.329703523  0.009183067    -0.000082023  0.096859472 -0.051989697
     2.799265570  4.783314777  8.907144333     0.000013194 -0.000100664  0.112319340
  length of vectors
     8.706741733 10.349293403 10.490624775     0.119521642  0.109930399  0.112319386

VASP's OUTCAR for polymorph S123, relaxed in r2SCAN+D4
  FREE ENERGIE OF THE ION-ELECTRON SYSTEM (eV)
  ---------------------------------------------------
  free  energy   TOTEN  =      -932.56864628 eV
  energy  without entropy=     -932.56864628  energy(sigma->0) =     -932.56864628
  Edisp (eV):   -5.02442
  in kB      -7.76215    -7.90611    -7.67137    -0.03446     0.02400     0.07394
  external pressure =       -7.78 kB  Pullay stress =        0.00 kB
 VOLUME and BASIS-vectors are now :
 -----------------------------------------------------------------------------
  energy-cutoff  :      600.00
  volume of cell :      805.14
      direct lattice vectors                 reciprocal lattice vectors
     8.725226761  0.023615238  0.002970335     0.114640681 -0.007198535 -0.032301399
     0.657654120 10.350428377  0.027429041    -0.000244178  0.096767882 -0.052077776
     2.818483325  4.813210417  8.930411444    -0.000037381 -0.000294820  0.112147620
  length of vectors
     8.725259224 10.371336890 10.529154350     0.119321771  0.109891661  0.112148014

VASP's OUTCAR for polymorph S123, relaxed in r2SCAN+rVV10
  FREE ENERGIE OF THE ION-ELECTRON SYSTEM (eV)
  ---------------------------------------------------
  free  energy   TOTEN  =      -910.99628504 eV
  energy  without entropy=     -910.99628504  energy(sigma->0) =     -910.99628504
  in kB      -8.34551    -8.23999    -8.47997     0.00938     0.15797     0.01266
  external pressure =       -8.36 kB  Pullay stress =        0.00 kB
 VOLUME and BASIS-vectors are now :
 -----------------------------------------------------------------------------
  energy-cutoff  :      600.00
  volume of cell :      799.34
      direct lattice vectors                 reciprocal lattice vectors
     8.701367315 -0.034456390 -0.050206509     0.114704725 -0.007382203 -0.033017374
     0.668909114 10.318496422  0.016772882     0.000085615  0.096991877 -0.051726735
     2.865061503  4.740477819  8.893527330     0.000647380 -0.000224598  0.112352488
  length of vectors
     8.701580379 10.340168720 10.477382103     0.119590209  0.109923095  0.112354577

VASP's OUTCAR for polymorph S876, relaxed in r2SCAN+D3(BJ)
  FREE ENERGIE OF THE ION-ELECTRON SYSTEM (eV)
  ---------------------------------------------------
  free  energy   TOTEN  =      -932.49833157 eV
  energy  without entropy=     -932.49833157  energy(sigma->0) =     -932.49833157
 Edisp (eV)   -5.59634
  in kB      -6.27652    -6.31853    -6.44195    -0.13768    -0.01605    -0.03360
  external pressure =       -6.35 kB  Pullay stress =        0.00 kB
 VOLUME and BASIS-vectors are now :
 -----------------------------------------------------------------------------
  energy-cutoff  :      600.00
  volume of cell :      895.64
      direct lattice vectors                 reciprocal lattice vectors
     8.594234167 -0.000174428 -0.008729985     0.116390418  0.050256871  0.031814504
    -4.244663603  9.838179408 -0.012508077     0.000050469  0.101727181  0.047651863
    -0.753737139 -4.965957001 10.602121553     0.000095898  0.000161397  0.094403160
  length of vectors
     8.594238603 10.714807493 11.731744544     0.130708244  0.112334865  0.094403346

VASP's OUTCAR for polymorph S876, relaxed in r2SCAN+D4
  FREE ENERGIE OF THE ION-ELECTRON SYSTEM (eV)
  ---------------------------------------------------
  free  energy   TOTEN  =      -931.50185661 eV
  energy  without entropy=     -931.50185661  energy(sigma->0) =     -931.50185661
  Edisp (eV):   -4.54360
  in kB      -6.05960    -6.07471    -6.31820    -0.05545     0.03846    -0.10871
  external pressure =       -6.15 kB  Pullay stress =        0.00 kB
 VOLUME and BASIS-vectors are now :
 -----------------------------------------------------------------------------
  energy-cutoff  :      600.00
  volume of cell :      906.69
      direct lattice vectors                 reciprocal lattice vectors
     8.631697854  0.016209833 -0.061517844     0.115989535  0.050076508  0.032484041
    -4.244359103  9.844217594 -0.020404114     0.000148806  0.101745479  0.047689026
    -0.831440823 -5.010920334 10.693491942     0.000667552  0.000482221  0.093792692
  length of vectors
     8.631932289 10.720243493 11.838555078     0.130447084  0.112367290  0.093796308

VASP's OUTCAR for polymorph S876, relaxed in r2SCAN+rVV10
  FREE ENERGIE OF THE ION-ELECTRON SYSTEM (eV)
  ---------------------------------------------------
  free  energy   TOTEN  =      -909.46997113 eV
  energy  without entropy=     -909.46997113  energy(sigma->0) =     -909.46997113
  in kB      -6.74384    -6.54065    -6.70131    -0.07396    -0.01330     0.04471
  external pressure =       -6.66 kB  Pullay stress =        0.00 kB
 VOLUME and BASIS-vectors are now :
 -----------------------------------------------------------------------------
  energy-cutoff  :      600.00
  volume of cell :      890.20
      direct lattice vectors                 reciprocal lattice vectors
     8.571491384  0.037182012  0.007650248     0.116872026 -0.050875220  0.016218660
     4.295613239  9.857615525 -0.032596114    -0.000397253  0.101458722 -0.048023152
     0.710081957  4.990579197 10.537744580    -0.000086076  0.000350774  0.094736644
  length of vectors
     8.571575443 10.752950267 11.681359422     0.128492815  0.112250850  0.094737332

VASP's OUTCAR for VAgO3, relaxed in r2SCAN+D3(BJ)
  FREE ENERGIE OF THE ION-ELECTRON SYSTEM (eV)
  ---------------------------------------------------
  free  energy   TOTEN  =      -253.22232040 eV
  energy  without entropy=     -253.22232040  energy(sigma->0) =     -253.22232040
 Edisp (eV)   -2.25503
  in kB     -10.25903   -10.28423   -10.39325     0.00000    -0.00000     0.02553
  external pressure =      -10.31 kB  Pullay stress =        0.00 kB
 VOLUME and BASIS-vectors are now :
 -----------------------------------------------------------------------------
  energy-cutoff  :      600.00
  volume of cell :      245.06
      direct lattice vectors                 reciprocal lattice vectors
     0.000000000  3.554622506  0.000000000     0.055833099  0.281323825  0.014479096
    -1.996401512  0.000000000  7.698359051    -0.000036650 -0.000000000  0.129888308
     8.954606298 -1.777311253  0.002526692     0.111666197 -0.000000000  0.028958193
  length of vectors
     3.554622506  7.953008932  9.129283412     0.287176033  0.129888313  0.115359943

VASP's OUTCAR for VAgO3, relaxed in r2SCAN+D4
  FREE ENERGIE OF THE ION-ELECTRON SYSTEM (eV)
  ---------------------------------------------------
  free  energy   TOTEN  =      -252.88597267 eV
  energy  without entropy=     -252.88597267  energy(sigma->0) =     -252.88597267
  Edisp (eV):   -1.91156
  in kB     -10.17452   -10.19026   -10.31133     0.00000    -0.00000     0.03712
  external pressure =      -10.23 kB  Pullay stress =        0.00 kB
 VOLUME and BASIS-vectors are now :
 -----------------------------------------------------------------------------
  energy-cutoff  :      600.00
  volume of cell :      245.96
      direct lattice vectors                 reciprocal lattice vectors
    -0.000000000  3.552204884  0.000000000     0.055650327  0.281515293  0.014476407
    -2.004770548  0.000000000  7.706756187    -0.000008097 -0.000000000  0.129754172
     8.984527335 -1.776102442  0.000560663     0.111300654 -0.000000000  0.028952813
  length of vectors
     3.552204884  7.963240287  9.158398967     0.287328011  0.129754172  0.115004787
